# Thermal expansion and heat capacity: KAsPo3, polymorph S41

The nominal charges in KAsPo3 are K +1, As +5 and Po -2.

Thermal expansion and heat capacity of polymorph S41, from harmonic phonons in PET-MAD
| At 300 K | Value | Error bar | The bar covers |
| --- | --- | --- | --- |
| Volume expansion, first order (10⁻⁶/K) | 62.0 | ±5.2 | supercell, mesh and strain; the potential against DFT |
| Grüneisen parameter, αBV/Cv | 1.34 | ±0.19 | supercell, mesh and strain; the potential against DFT |
| Cp (J/(K mol of atoms)) | 25.45 | ±0.12 | supercell, mesh and strain; the expansion's bar |
| Vibrational entropy (J/(K mol of atoms)) | 54.29 | ±0.77 | supercell, mesh and strain; the potential against DFT |
| Static bulk modulus (GPa) | 22.6 | ±1.5 | supercell, mesh and strain; the potential against DFT |
| Cp (J/(g K)) | 0.172 | ±0.001 | supercell, mesh and strain; the expansion's bar |
| Debye temperature of the hot limit, from the mean square frequency (K) | 168 | not calculated | nothing |

Linear expansion of S41 at 300 K, to first order (10⁻⁶/K)
| Run | Along a | Along b | Along c | Least principal value | Middle | Greatest |
| --- | --- | --- | --- | --- | --- | --- |
| Main | 24.7 | 5.8 | 31.2 | −8.5 | 4.1 | 66.4 |
| Repeated with other settings | 25.0 | 5.3 | 34.7 | −6.5 | 10.5 | 61.3 |

Against temperature
| T (K) | Volume expansion, first order (10⁻⁶/K) | Volume expansion, quasi-harmonic over volume (10⁻⁶/K) | Cp, first order (J/(g K)) | Bulk modulus, quasi-harmonic over volume (GPa) |
| --- | --- | --- | --- | --- |
| 100 | 58.0 | none | 0.150 | none |
| 200 | 61.4 | none | 0.167 | none |
| 300 | 62.0 | none | 0.172 | none |
| 400 | 62.2 | none | 0.175 | none |

Sources of the error bar on the first-order volume expansion of S41, added in quadrature
| Source | Arithmetic | Change (10⁻⁶/K) |
| --- | --- | --- |
| supercell, mesh and strain | 65.29 − 62.01 | 3.28 |
| the potential against DFT | 62.01 × (0.94²/0.83 − 1) | 4.00 |

Limits and warnings
No bar covers anharmonicity beyond the quasi-harmonic level or the functional's error. The test against DFT enters only as overall ratios of the forces in a fixed cell, and strains nothing, so the potential's error can be far over these bars, most of all in the bulk modulus.
For S41 the route over volume gave too little to compare with, so the expansion's bar lacks the two theories' difference, which may be its largest part.
As relaxed in the potential, S41 has only the symmetry P1 within the tolerance used, so tensors' entries that DFT's Cm forbids, and small differences between its equal sites, shouldn't be trusted. This potential isn't exactly invariant under rotation, so that need not be a real distortion.
With the force constants interpolated between the supercell's own wave vectors, S41 has imaginary modes down to 0.28i THz, which are left out of any sum that meets them. At q = (0, 0, −1/2) in the conventional cell's reciprocal axes, interpolation gives 0.28i THz, and a supercell that holds that wave vector gives 0.27i THz. So the potential has a weak instability there, and values that hang on the lowest modes are unsure.
In S41 61% of the rms force at 300 K isn't harmonic, so its values at that temperature and above are rough.
For Po in S41 41% of the rms force isn't harmonic at 100 K, so that element's motion is rough from there.
No separate long-range electric term is added to the phonons, so the splitting of longitudinal from transverse optical modes is missing at Γ and rough near it.
Values above room temperature assume that the phase survives. The electrons' heat capacity is left out.

Potential
The potential here is PET-MAD (pet-mad-s v1.6.0), an open one that learned r²SCAN and covers these elements. It has no spin–orbit coupling, and no bar covers that. Po is given a mass of 208.98, and the heat and damage of radioactive decay are left out.

Wall time and hardware
The relaxation and the phonons at rest, under strain and at each volume, with their tests, in PET-MAD, for S41 (20 atoms in the cell): 182 s on 60 CPU cores, of which the potential used 32.
